# Charges and bonding: Li4Fe2SnBr14, polymorph S20

The nominal charges in Li4Fe2SnBr14 are Li +1, Fe +3, Sn +4 and Br -1.

Charges and bonding of Li4Fe2SnBr14 in polymorph S20
Structure: S20 (P-1), 42 atoms
Spins: collinear, with opposed sublattices, the lowest order found in this cell; U − J: Fe 2.2 eV, as calculated in VASP for this composition, chosen within the range tried to match HSE06's moment
Method: Bader basins of the density in r²SCAN+U with rVV10, by critic2

Bader charges (e) and basin volumes (Å³), as each element's mean (± is the change with lighter settings and to HSE06, and at least 0.01)
Li: +0.91 ± 0.01, nominal charge +1, volume 3.8
Fe: +1.49 ± 0.01, nominal charge +3, volume 10.4
Sn: +1.78 ± 0.01, nominal charge +4, volume 14.5
Br: -0.60 ± 0.01, nominal charge -1, volume 35.2, sites from -0.62 to -0.58
Nominal charges are assumed with the formula, for every polymorph alike, and need not be this structure's oxidation states

Hirshfeld charges (e), as each element's mean
Li +0.08, Fe +0.36, Sn +0.45, Br -0.11

Least density on the line between neighbours (e/Å³), as a mean, with their mean distance
Sn–Br: 0.42 at 2.62 Å
Fe–Br: 0.37 at 2.57 Å
Li–Br: 0.07 at 2.70 Å

Range of the smooth density's electrostatic energy at the nuclei, among each element's sites (eV; not core levels: no exchange, correlation or one-centre terms)
Li 0.16, Fe 0.00, Sn 0.00, Br 0.38

Moments of 0.1 μB or more, in spheres (radii Fe 1.11 Å, Br 1.11 Å; the spin outside is missed, so projected moments can be larger)
Fe +4.03, -4.03, -4.03, +4.03; Br -0.16, +0.16, +0.13, -0.13, +0.13, -0.13, +0.16, -0.16, +0.16, -0.16, -0.13, +0.13, -0.13, +0.13, -0.16, +0.16

Wall time and hardware
r²SCAN+rVV10+U, self-consistent (for the charges), in VASP at 600 eV, 42 atoms of S20 (P-1), 12 k-points, 195 bands: 1184 s on 60 CPU cores (Intel(R) Xeon(R) Processor)
r²SCAN+rVV10+U, ELF of converged orbitals (for the charges), in VASP at 600 eV, 42 atoms of S20 (P-1), 12 k-points, 195 bands: 26 s on 60 CPU cores (Intel(R) Xeon(R) Processor)
r²SCAN+U, self-consistent (for the charges' error bars), in VASP at 500 eV, 42 atoms of S20 (P-1), 2 k-points, 195 bands: 172 s on 60 CPU cores (Intel(R) Xeon(R) Processor)
HSE06, self-consistent from converged r²SCAN+U orbitals (for the charges' error bars), in VASP at 500 eV, 42 atoms of S20 (P-1), 2 k-points, 180 bands: 447 s on 60 CPU cores (Intel(R) Xeon(R) Processor)
Bader basins in critic2, 42 atoms of S20 (P-1), grid 120×240×240: 18.8 s with 16 CPU threads (Intel(R) Xeon(R) Processor)
Hirshfeld charges in critic2, 42 atoms of S20 (P-1), grid 120×240×240: 36.3 s with 16 CPU threads (Intel(R) Xeon(R) Processor)
